# The study of a defect for F1-1: AlAg10B5Se6S8

Its self-consistent runs, the preliminary ones and those for corrections included. Energies and band edges depend on the cutoff and k-points, and different programs and functionals share no zero. A gap that is reported also takes in k-points off these meshes
| Program | Functional | Cutoff (eV) | Cell | Å³/atom | k-points | Energy (eV) | Band edges on its mesh (eV) | Pressure (GPa) | Largest force (eV/Å) |
| --- | --- | --- | --- | --- | --- | --- | --- | --- | --- |
| Our DFT code | r2scan+rvv10 | 500 | Ag10Al1B5Se6S8 | 19.733 | 10 | −117456.08006 | 8.5687 9.7888 | −0.060 | 0.0704 |
| Our DFT code | r2scan+rvv10 | 500 | Ag10Al1B5Se6S8 | 19.694 | 10 | −117456.08385 | 8.6117 9.8159 | 0.002 | 0.0066 |
| Our DFT code | r2scan+rvv10 | 500 | Ag10Al1B5Se6S8 | 19.694 | 38 | −117456.08844 | 8.5743 9.8159 | 0.001 | 0.0070 |
| Our DFT code | r2scan (the frozen core as stored) | 500 | Ag10Al1B5Se6S8 | 19.694 | 10 | −117487.30078 | 8.6225 9.8579 | 1.011 | 0.0752 |
| Our DFT code | r2scan (the frozen core as stored) | 500 | Ag10Al1B5Se6S8 | 19.694 | 38 | −117487.30517 | 8.5854 9.8579 | 1.010 | 0.0744 |
| Our DFT code | r2scan (the frozen core as stored) | 500 | Ag10Al1B5Se6S8 | 19.694 | 38 | −117487.30517 | 8.5854 9.8579 |  |  |
| Our DFT code | hse06 (the frozen core as stored) | 500 | Ag10Al1B5Se6S8 | 19.694 | 6 | −117308.84169 | 8.1545 10.0164 |  |  |
| Our DFT code | r2scan (the frozen core as stored) | 500 | Ag10Al1B5Se6S8 | 19.694 | 23 | −117487.30507 | 8.5854 9.8579 | 1.010 | 0.0744 |
| VASP | r2scan | 420 | Ag10Al1B5Se6S8 | 19.694 | 23 | −416.41477 |  | 0.903 | 0.0884 |
| VASP | r2scan+rvv10 | 420 | Ag10Al1B5Se6S8 | 19.694 | 23 | −410.58564 |  | −0.027 | 0.0379 |
| Our DFT code | r2scan | 500 | Ag10Al1B5Se6S8 | 19.694 | 10 | −117487.29745 | 8.6283 9.8652 | 1.065 | 0.0615 |
| Our DFT code | r2scan | 500 | Ag10Al1B5Se6S8 | 19.694 | 38 | −117487.30185 | 8.5912 9.8652 | 1.065 | 0.0607 |
| Our DFT code | r2scan | 500 | Ag10Al1B5Se6S8 | 19.694 | 10 | −117487.29745 | 8.6283 9.8652 |  |  |
| Our DFT code | r2scan | 500 | Ag10Al1B5Se6S8 | 19.694 | 26 | −117487.30177 | 8.5912 9.8652 |  |  |
| VASP | r2scan+rvv10 | 420 | Ag1 | 17.278 | 104 | −21.03347 |  | −1.804 | 0.0000 |
| VASP | r2scan+rvv10 | 420 | Al1 | 15.904 | 120 | −6.67245 |  | −0.493 | 0.0000 |
| VASP | r2scan+rvv10 | 420 | B12 | 7.224 | 32 | −87.84934 |  | 0.041 | 0.0627 |
| VASP | r2scan+rvv10 | 420 | Se3 | 29.201 | 38 | −42.45748 |  | −0.683 | 0.0595 |
| VASP | r2scan+rvv10 | 420 | Zn2 | 14.347 | 150 | −17.13515 |  | −1.587 | 0.0000 |
| Our DFT code | r2scan+rvv10 (spin) | 500 | Ag8Se4 | 20.184 | 16 | −82726.34736 | 12.5431 12.5680 | −2.023 | 0.0600 |
| Our DFT code | r2scan+rvv10 | 500 | Ag8Se4 | 19.613 | 18 | −82726.40066 | 13.0690 13.1214 | 0.034 | 0.0172 |
| Our DFT code | r2scan+rvv10 (spin) | 420 | Ag8Se4 | 19.613 | 36 | −82726.36260 | 13.0696 13.1229 | 0.031 | 0.0173 |
| Our DFT code | r2scan+rvv10 | 420 | Ag8Se4 | 19.613 | 36 | −82726.36260 | 13.0696 13.1229 | 0.031 | 0.0173 |
| Our DFT code | r2scan+rvv10 | 500 | Ag8Se4 | 19.613 | 81 | −82726.39840 | 13.0692 13.1228 | 0.032 | 0.0170 |
| Our DFT code | r2scan+rvv10 (spin) | 420 | Ag8Se4 | 19.613 | 36 | −82724.57159 |  | 0.817 | 0.1210 |
| Our DFT code | r2scan+rvv10 (spin) | 500 | B16S24 | 25.291 | 6 | −24246.67863 | 0.2534 3.1224 | −0.363 | 0.1294 |
| Our DFT code | r2scan+rvv10 | 500 | B16S24 | 19.674 | 5 | −24247.94842 | 2.4973 4.7635 | 0.015 | 0.0177 |
| Our DFT code | r2scan+rvv10 | 500 | B16S24 | 19.674 | 5 | −24247.95034 | 2.4972 4.8069 | 0.013 | 0.0179 |
| Our DFT code | r2scan+rvv10 | 500 | B16S24 | 19.674 | 21 | −24247.95178 | 2.4967 4.8068 | 0.012 | 0.0180 |
| Our DFT code | r2scan+rvv10 (spin) | 500 | Al2Ag2S4 | 21.269 | 12 | −19912.51923 | 6.1149 8.5674 | −0.996 | 0.0056 |
| Our DFT code | r2scan+rvv10 | 500 | Al2Ag2S4 | 20.966 | 8 | −19912.52466 | 6.3170 8.8113 | −0.040 | 0.0306 |
| Our DFT code | r2scan+rvv10 | 500 | Al2Ag2S4 | 20.966 | 30 | −19912.52788 | 6.3192 8.8110 | −0.037 | 0.0295 |
| Our DFT code | r2scan+rvv10 (spin) | 500 | Al2Ag2Se4 | 24.587 | 12 | −38197.34874 | 6.8137 8.5470 | −0.758 | 0.0096 |
| Our DFT code | r2scan+rvv10 | 500 | Al2Ag2Se4 | 24.258 | 8 | −38197.35031 | 7.0039 8.7820 | 0.033 | 0.0096 |
| Our DFT code | r2scan+rvv10 | 500 | Al2Ag2Se4 | 24.258 | 27 | −38197.35705 | 7.0032 8.7814 | 0.038 | 0.0115 |
| Our DFT code | r2scan+rvv10 (spin) | 500 | Ag4Se8 | 23.094 | 6 | −74224.25589 |  | −1.387 | 0.1584 |
| Our DFT code | r2scan+rvv10 | 500 | Ag4Se8 | 22.632 | 8 | −74224.43475 |  | −0.015 | 0.0019 |
| Our DFT code | r2scan+rvv10 (spin) | 420 | Ag4Se8 | 22.632 | 15 | −74224.35583 |  | 0.017 | 0.0653 |
| Our DFT code | r2scan+rvv10 | 420 | Ag4Se8 | 22.632 | 15 | −74224.35583 |  | 0.015 | 0.0653 |
| Our DFT code | r2scan+rvv10 | 500 | Ag4Se8 | 22.632 | 35 | −74224.40350 |  | −0.004 | 0.0372 |
| Our DFT code | r2scan+rvv10 (spin) | 420 | Ag4Se8 | 22.632 | 15 | −74224.17969 |  | 0.233 | 0.0677 |
| Our DFT code | r2scan+rvv10 (spin) | 420 | Ag4Se8 | 22.632 | 46 | −74224.35583 |  | 0.015 | 0.0653 |
| Our DFT code | r2scan+rvv10 (spin) | 420 | Ag8Se16 | 22.632 | 14 | −148448.71165 |  | 0.017 | 0.0653 |
| Our DFT code | r2scan+rvv10 (spin) | 500 | Al4Zn2S8 | 17.962 | 8 | −16068.04670 | 5.8552 8.7406 | −0.916 | 0.0198 |
| Our DFT code | r2scan+rvv10 | 500 | Al4Zn2S8 | 17.779 | 4 | −16068.02449 | 5.9893 8.8666 | 0.055 | 0.0605 |
| Our DFT code | r2scan+rvv10 | 500 | Al4Zn2S8 | 17.779 | 16 | −16068.05528 | 6.0061 8.8660 | 0.020 | 0.0571 |

Its other runs
| Program | Run | Functional | Cutoff or basis | Atoms | k-mesh | Charge | Energy (eV) | Levels round the gap (eV) |
| --- | --- | --- | --- | --- | --- | --- | --- | --- |
| VASP | supercell | pbesol | 300 eV | 60 | one point |  | −274.67242 | 4.321 4.423 5.900 6.209 |
| VASP | supercell | pbesol | 300 eV | 60 | one point | -1 | −266.44027 | 4.269 4.394 5.819 6.111 |
| VASP | supercell | pbesol | 300 eV | 60 | one point | +1 | −275.16922 | 4.169 4.221 4.356 5.876 |
| VASP | supercell | pbesol | 300 eV | 60 | one point | +1 | −275.16679 | 4.163 4.218 4.351 5.867 |
| VASP | supercell | pbesol | 300 eV | 60 | one point | +1 | −275.17079 | 4.172 4.218 4.352 5.876 |
| VASP | supercell | pbesol | 300 eV | 60 | one point |  | −270.83309 | 4.228 4.319 5.837 6.137; 4.200 4.266 4.392 5.849 |
| VASP | supercell | pbesol | 300 eV | 60 | one point |  | −270.83375 | 4.225 4.319 5.838 6.136; 4.199 4.263 4.391 5.849 |
| VASP | supercell | r2scan+rvv10 | 420 eV | 60 | one point |  | −821.25684 | 4.073 4.171 5.974 6.222 |
| VASP | supercell | r2scan+rvv10 | 420 eV | 60 | one point | -1 | −817.44119 | 4.039 4.145 5.887 6.117 |
| VASP | supercell | r2scan+rvv10 | 420 eV | 60 | one point |  | −821.59148 | 3.962 4.043 5.910 6.143; 3.974 4.039 4.155 5.923 |
| VASP | supercell distorted for a carrier | pbesol | 300 eV | 60 | one point | -1 | −266.33017 | 4.294 4.536 5.834 6.116 |
| VASP | supercell distorted for a carrier | pbesol | 300 eV | 60 | one point | -1 | −266.33405 | 4.308 4.537 5.835 6.122 |
| VASP | supercell distorted for a carrier | pbesol | 300 eV | 60 | one point | -1 | −266.29458 | 4.294 4.582 5.837 6.112 |
| VASP | supercell distorted for a carrier | pbesol | 300 eV | 60 | one point | -1 | −265.31012 | 4.310 4.652 5.826 6.108 |
